# Tests for magnetic moments: BaMgZnCd2O5

The nominal charges in BaMgZnCd2O5 are Ba +2, Mg +2, Zn +2, Cd +2 and O -2.

Our DFT code, spin-polarised r²SCAN, polymorph F3 (state S1), seeded moments: parallel (some lines and columns)
Crystal: 60 atoms, lattice volume = 835.619 Å³
Starting moments: Σ|m| = 60 μB on 60 of 60 sites
SCF iter   1: F=-183586.489340 eV  dr2=4.90e1  M=1.003 μB ∫|m|=9.293 μB
SCF iter   2: F=-183605.947165 eV  dr2=1.78e1  M=0.446 μB ∫|m|=6.664 μB
SCF iter  10: F=-183612.924309 eV  dr2=3.99e-5  M=0.000 μB ∫|m|=0.517 μB
SCF iter  19: F=-183612.928904 eV  dr2=7.17e-11  M=0.000 μB ∫|m|=0.000 μB
SCF converged after 19 iterations
Magnetization: 0.0000 μB (306.0000 up, 306.0000 down)
Absolute magnetization: 0.0001 μB (∫|ρ↑−ρ↓|, with the PAW one-centre terms)
E sigma→0 (E₀):  -183612.928904 eV

Our DFT code, spin-polarised r²SCAN, polymorph F3 (state S1), seeded moments: opposed 1 (some lines and columns)
Crystal: 60 atoms, lattice volume = 835.619 Å³
Starting moments: Σ|m| = 60 μB on 60 of 60 sites
SCF iter   1: F=-183586.184350 eV  dr2=4.82e1  M=0.487 μB ∫|m|=10.571 μB
SCF iter   2: F=-183605.325020 eV  dr2=1.79e1  M=0.000 μB ∫|m|=8.078 μB
SCF iter  11: F=-183612.928708 eV  dr2=1.98e-5  M=0.000 μB ∫|m|=0.089 μB
SCF iter  20: F=-183612.928904 eV  dr2=5.55e-11  M=0.000 μB ∫|m|=0.000 μB
SCF converged after 20 iterations
Magnetization: 0.0000 μB (306.0000 up, 306.0000 down)
Absolute magnetization: 0.0000 μB (∫|ρ↑−ρ↓|, with the PAW one-centre terms)
E sigma→0 (E₀):  -183612.928904 eV

Our DFT code, spin-polarised r²SCAN, polymorph F3 (state S1), seeded moments: opposed 2 (some lines and columns)
Crystal: 60 atoms, lattice volume = 835.619 Å³
Starting moments: Σ|m| = 60 μB on 60 of 60 sites
SCF iter   1: F=-183586.941681 eV  dr2=4.77e1  M=-0.009 μB ∫|m|=10.087 μB
SCF iter   2: F=-183605.390285 eV  dr2=1.79e1  M=0.000 μB ∫|m|=7.733 μB
SCF iter  11: F=-183612.928676 eV  dr2=1.18e-4  M=0.000 μB ∫|m|=0.078 μB
SCF iter  20: F=-183612.928904 eV  dr2=4.37e-11  M=0.000 μB ∫|m|=0.000 μB
SCF converged after 20 iterations
Magnetization: 0.0000 μB (306.0000 up, 306.0000 down)
Absolute magnetization: 0.0000 μB (∫|ρ↑−ρ↓|, with the PAW one-centre terms)
E sigma→0 (E₀):  -183612.928904 eV

Our DFT code, spin-polarised r²SCAN, polymorph S27, seeded moments: parallel (some lines and columns)
Crystal: 40 atoms, lattice volume = 547.645 Å³
Starting moments: Σ|m| = 40 μB on 40 of 40 sites
SCF iter   1: F=-122380.726870 eV  dr2=4.45e1  M=0.688 μB ∫|m|=6.309 μB
SCF iter   2: F=-122398.988997 eV  dr2=1.89e1  M=0.333 μB ∫|m|=4.520 μB
SCF iter  10: F=-122408.678618 eV  dr2=1.82e-4  M=0.000 μB ∫|m|=0.343 μB
SCF iter  19: F=-122408.681731 eV  dr2=2.13e-10  M=0.000 μB ∫|m|=0.000 μB
SCF converged after 19 iterations
Magnetization: 0.0000 μB (204.0000 up, 204.0000 down)
Absolute magnetization: 0.0000 μB (∫|ρ↑−ρ↓|, with the PAW one-centre terms)
E sigma→0 (E₀):  -122408.681731 eV

Our DFT code, spin-polarised r²SCAN, polymorph S27, seeded moments: opposed 1 (some lines and columns)
Crystal: 40 atoms, lattice volume = 547.645 Å³
Starting moments: Σ|m| = 40 μB on 40 of 40 sites
SCF iter   1: F=-122379.606516 eV  dr2=4.48e1  M=-0.281 μB ∫|m|=7.124 μB
SCF iter   2: F=-122399.667947 eV  dr2=1.77e1  M=-0.000 μB ∫|m|=5.383 μB
SCF iter  11: F=-122408.681410 eV  dr2=1.96e-4  M=0.000 μB ∫|m|=0.070 μB
SCF iter  20: F=-122408.681731 eV  dr2=6.64e-11  M=0.000 μB ∫|m|=0.000 μB
SCF converged after 20 iterations
Magnetization: 0.0000 μB (204.0000 up, 204.0000 down)
Absolute magnetization: 0.0000 μB (∫|ρ↑−ρ↓|, with the PAW one-centre terms)
E sigma→0 (E₀):  -122408.681731 eV

Our DFT code, spin-polarised r²SCAN, polymorph S27, seeded moments: opposed 2 (some lines and columns)
Crystal: 40 atoms, lattice volume = 547.645 Å³
Starting moments: Σ|m| = 40 μB on 40 of 40 sites
SCF iter   1: F=-122380.067916 eV  dr2=4.44e1  M=-0.119 μB ∫|m|=7.204 μB
SCF iter   2: F=-122399.393146 eV  dr2=1.81e1  M=0.000 μB ∫|m|=5.371 μB
SCF iter  11: F=-122408.681017 eV  dr2=1.70e-4  M=0.000 μB ∫|m|=0.139 μB
SCF iter  20: F=-122408.681731 eV  dr2=8.25e-11  M=0.000 μB ∫|m|=0.000 μB
SCF converged after 20 iterations
Magnetization: 0.0000 μB (204.0000 up, 204.0000 down)
Absolute magnetization: 0.0000 μB (∫|ρ↑−ρ↓|, with the PAW one-centre terms)
E sigma→0 (E₀):  -122408.681731 eV

Our DFT code, spin-polarised r²SCAN, polymorph S64, seeded moments: parallel (some lines and columns)
Crystal: 60 atoms, lattice volume = 814.861 Å³
Starting moments: Σ|m| = 60 μB on 60 of 60 sites
SCF iter   1: F=-183528.677316 eV  dr2=1.10e2  M=1.951 μB ∫|m|=9.753 μB
SCF iter   2: F=-183594.248117 eV  dr2=3.28e1  M=0.532 μB ∫|m|=6.811 μB
SCF iter  11: F=-183612.629485 eV  dr2=6.39e-2  M=0.000 μB ∫|m|=0.157 μB
SCF iter  21: F=-183612.677758 eV  dr2=4.25e-9  M=0.000 μB ∫|m|=0.000 μB
SCF converged after 21 iterations
Magnetization: 0.0000 μB (306.0000 up, 306.0000 down)
Absolute magnetization: 0.0001 μB (∫|ρ↑−ρ↓|, with the PAW one-centre terms)
E sigma→0 (E₀):  -183612.677758 eV

Our DFT code, spin-polarised r²SCAN, polymorph S64, seeded moments: opposed 1 (some lines and columns)
Crystal: 60 atoms, lattice volume = 814.861 Å³
Starting moments: Σ|m| = 60 μB on 60 of 60 sites
SCF iter   1: F=-183535.790153 eV  dr2=1.02e2  M=0.786 μB ∫|m|=11.630 μB
SCF iter   2: F=-183596.645373 eV  dr2=2.94e1  M=0.020 μB ∫|m|=8.499 μB
SCF iter  11: F=-183612.675495 eV  dr2=3.91e-4  M=0.000 μB ∫|m|=0.318 μB
SCF iter  20: F=-183612.677758 eV  dr2=6.17e-10  M=0.000 μB ∫|m|=0.000 μB
SCF converged after 20 iterations
Magnetization: 0.0000 μB (306.0000 up, 306.0000 down)
Absolute magnetization: 0.0001 μB (∫|ρ↑−ρ↓|, with the PAW one-centre terms)
E sigma→0 (E₀):  -183612.677758 eV

Our DFT code, spin-polarised r²SCAN, polymorph S64, seeded moments: opposed 2 (some lines and columns)
Crystal: 60 atoms, lattice volume = 814.861 Å³
Starting moments: Σ|m| = 60 μB on 60 of 60 sites
SCF iter   1: F=-183545.995083 eV  dr2=9.15e1  M=-1.084 μB ∫|m|=11.050 μB
SCF iter   2: F=-183586.434920 eV  dr2=3.78e1  M=0.494 μB ∫|m|=8.214 μB
SCF iter  11: F=-183612.676672 eV  dr2=2.47e-4  M=0.000 μB ∫|m|=0.208 μB
SCF iter  20: F=-183612.677758 eV  dr2=1.42e-10  M=0.000 μB ∫|m|=0.000 μB
SCF converged after 20 iterations
Magnetization: 0.0000 μB (306.0000 up, 306.0000 down)
Absolute magnetization: 0.0001 μB (∫|ρ↑−ρ↓|, with the PAW one-centre terms)
E sigma→0 (E₀):  -183612.677758 eV

Our DFT code, spin-polarised r²SCAN, polymorph S67, seeded moments: parallel (some lines and columns)
Crystal: 60 atoms, lattice volume = 814.671 Å³
Starting moments: Σ|m| = 60 μB on 60 of 60 sites
SCF iter   1: F=-183524.337548 eV  dr2=1.14e2  M=2.053 μB ∫|m|=9.800 μB
SCF iter   2: F=-183591.988198 eV  dr2=3.53e1  M=0.666 μB ∫|m|=6.872 μB
SCF iter  11: F=-183612.672155 eV  dr2=7.43e-4  M=0.000 μB ∫|m|=0.272 μB
SCF iter  20: F=-183612.674052 eV  dr2=1.01e-9  M=0.000 μB ∫|m|=0.000 μB
SCF converged after 20 iterations
Magnetization: 0.0000 μB (306.0000 up, 306.0000 down)
Absolute magnetization: 0.0001 μB (∫|ρ↑−ρ↓|, with the PAW one-centre terms)
E sigma→0 (E₀):  -183612.674052 eV

Our DFT code, spin-polarised r²SCAN, polymorph S67, seeded moments: opposed 1 (some lines and columns)
Crystal: 60 atoms, lattice volume = 814.671 Å³
Starting moments: Σ|m| = 60 μB on 60 of 60 sites
SCF iter   1: F=-183541.897729 eV  dr2=9.57e1  M=-0.821 μB ∫|m|=11.416 μB
SCF iter   2: F=-183506.988672 eV  dr2=1.18e2  M=1.064 μB ∫|m|=8.861 μB
SCF iter  11: F=-183612.644705 eV  dr2=3.96e-2  M=0.000 μB ∫|m|=0.242 μB
SCF iter  21: F=-183612.674052 eV  dr2=2.67e-9  M=0.000 μB ∫|m|=0.000 μB
SCF converged after 21 iterations
Magnetization: 0.0000 μB (306.0000 up, 306.0000 down)
Absolute magnetization: 0.0001 μB (∫|ρ↑−ρ↓|, with the PAW one-centre terms)
E sigma→0 (E₀):  -183612.674052 eV

Our DFT code, spin-polarised r²SCAN, polymorph S67, seeded moments: opposed 2 (some lines and columns)
Crystal: 60 atoms, lattice volume = 814.671 Å³
Starting moments: Σ|m| = 60 μB on 60 of 60 sites
SCF iter   1: F=-183546.344044 eV  dr2=9.12e1  M=0.025 μB ∫|m|=11.120 μB
SCF iter   2: F=-183598.102289 eV  dr2=2.74e1  M=0.000 μB ∫|m|=8.024 μB
SCF iter  11: F=-183612.672756 eV  dr2=2.69e-4  M=0.000 μB ∫|m|=0.230 μB
SCF iter  20: F=-183612.674052 eV  dr2=2.30e-10  M=0.000 μB ∫|m|=0.000 μB
SCF converged after 20 iterations
Magnetization: 0.0000 μB (306.0000 up, 306.0000 down)
Absolute magnetization: 0.0001 μB (∫|ρ↑−ρ↓|, with the PAW one-centre terms)
E sigma→0 (E₀):  -183612.674052 eV
